# Powder patterns and thermal motion: SrVPo3, polymorph S29

DFT here is VASP in r²SCAN+rVV10.

The nominal charges in SrVPo3 are Sr +2, V +4 and Po -2.

Conventional cell of polymorph S29 at 300 K, from DFT's static cell and PET-MAD's expansion by zero-point and thermal motion together
| Space group | a (Å) | b | c | α (°) | β | γ |
| --- | --- | --- | --- | --- | --- | --- |
| P1 | 9.554 | 14.575 | 15.066 | 89.7 | 89.9 | 71.8 |

Its highest X-ray peaks from 2θ = 3.1° to 70°, simulated for a wavelength of 1.5406 Å and lines 0.12° wide, each given by the reflection that adds the most at its top
| h k l | d (Å) | 2θ (°) | Peak's height (highest = 100) |
| --- | --- | --- | --- |
| 2 1 3 | 3.465 | 25.69 | 77 |
| −2 2 1 | 3.270 | 27.25 | 78 |
| 2 4 −1 | 3.212 | 27.75 | 77 |
| −2 2 2 | 3.062 | 29.14 | 92 |
| 0 0 5 | 3.013 | 29.62 | 100 |
| 4 2 0 | 2.388 | 37.63 | 74 |

Mean square displacements in S29 at 300 K, in PET-MAD (Å²)
| V | Sr | Po |
| --- | --- | --- |
| 0.0159 | 0.0185 | 0.0172 |

Limits and warnings
Texture, absorption, anomalous scattering and diffuse scattering are left out.
The peaks' angles have no error bar, since PET-MAD's relaxed structure is too far from DFT's for their lines to be compared.
For these phonons DFT's structure of S29 was relaxed afresh in PET-MAD, which changed it by −0.5% in volume and up to 0.40 Å in an atom's place. Only the thermal motion and expansion come from the result, which can differ from the search's structure too.
With the force constants interpolated between the supercell's own wave vectors, S29 has imaginary modes down to 0.41i THz, which are left out of any sum that meets them. At q = (0, 1/2, 1/2) in the conventional cell's reciprocal axes, interpolation gives 0.41i THz, and a supercell that holds that wave vector gives 0.52 THz. So that mode is an artefact of the interpolation. False softness tends to overstate the atoms' thermal motion, and makes other values that hang on the lowest modes less sure.
In S29 44% of the rms force at 600 K isn't harmonic, so its values at that temperature and above are rough.
For V in S29 42% of the rms force isn't harmonic at 300 K, so that element's motion is rough from there.
No separate long-range electric term is added to the phonons, so the splitting of longitudinal from transverse optical modes is missing at Γ and rough near it.
No neutron scattering length is tabulated for Po in pymatgen, so there is no neutron pattern.

Potential
The potential here is PET-MAD (pet-mad-s v1.6.0), an open one that learned r²SCAN and covers these elements. It has no spin–orbit coupling, and no bar covers that. Po is given a mass of 208.98, and the heat and damage of radioactive decay are left out.
